# A search for the whole electrode reaction for F1-1: Rb3Li2Tl2Ag2Sb9O27

Its self-consistent runs, the preliminary ones and those for corrections included. Energies and band edges depend on the cutoff and k-points, and different programs and functionals share no zero
| Program | Functional | Cutoff (eV) | Cell | Å³/atom | k-points | Energy (eV) | Pressure (GPa) | Largest force (eV/Å) |
| --- | --- | --- | --- | --- | --- | --- | --- | --- |
| VASP | r2scan+rvv10 (spin) | 500 | Li4Sb4O12 | 10.848 | 10 | −224.69783 |  | 0.0241 |
| VASP | r2scan+rvv10 | 600 | Li4Sb4O12 | 10.734 | 8 | −224.71576 | 0.009 | 0.0071 |
| VASP | r2scan+rvv10 | 600 | Li4Sb4O12 | 10.734 | 24 | −224.71937 | 0.138 | 0.0096 |
| VASP | r2scan+rvv10 (spin) | 500 | Rb2Sb2O6 | 16.749 | 8 | −134.83339 |  | 0.0420 |
| VASP | r2scan+rvv10 | 600 | Rb2Sb2O6 | 16.376 | 5 | −134.85540 | 0.080 | 0.0120 |
| VASP | r2scan+rvv10 | 600 | Rb2Sb2O6 | 16.376 | 35 | −134.85615 | 0.088 | 0.0104 |
| VASP | r2scan+rvv10 (spin) | 500 | Rb4Sb8O22 | 15.872 | 6 | −451.38309 |  | 0.0727 |
| VASP | r2scan+rvv10 | 600 | Rb4Sb8O22 | 15.664 | 4 | −451.41830 | 0.104 | 0.0286 |
| VASP | r2scan+rvv10 | 600 | Rb4Sb8O22 | 15.664 | 17 | −451.42134 | 0.107 | 0.0163 |
| VASP | r2scan+rvv10 (spin) | 500 | Tl4Sb4O16 | 12.644 | 8 | −435.24542 |  | 0.0970 |
| VASP | r2scan+rvv10 | 600 | Tl4Sb4O16 | 12.521 | 8 | −435.26666 | 0.024 | 0.0085 |
| VASP | r2scan+rvv10 | 600 | Tl4Sb4O16 | 12.521 | 25 | −435.28038 | 0.013 | 0.0082 |
| VASP | r2scan+rvv10 (spin) | 500 | Tl2Sb2O6 | 18.069 | 8 | −204.62091 |  | 0.0564 |
| VASP | r2scan+rvv10 | 600 | Tl2Sb2O6 | 17.316 | 5 | −204.64824 | 0.068 | 0.0053 |
| VASP | r2scan+rvv10 | 600 | Tl2Sb2O6 | 17.316 | 35 | −204.64903 | 0.048 | 0.0064 |
| VASP | r2scan+rvv10 (spin) | 500 | Li16Ag10 | 16.644 | 4 | −255.78472 |  | 0.0268 |
| VASP | r2scan+rvv10 | 600 | Li16Ag10 | 16.288 | 4 | −256.07213 | 0.004 | 0.0158 |
| VASP | r2scan+rvv10 (spin) | 500 | Li16Ag10 | 16.288 | 8 | −255.66949 |  | 0.0608 |
| VASP | r2scan+rvv10 | 500 | Li16Ag10 | 16.288 | 8 | −255.66948 |  | 0.0631 |
| VASP | r2scan+rvv10 | 600 | Li16Ag10 | 16.288 | 10 | −255.95654 | 0.004 | 0.0564 |
| VASP | r2scan+rvv10 (spin) | 500 | Li2O1 | 7.961 | 16 | −19.90133 |  | 0.0000 |
| VASP | r2scan+rvv10 | 600 | Li2O1 | 7.968 | 10 | −19.90801 | 0.002 | 0.0000 |
| VASP | r2scan+rvv10 | 600 | Li2O1 | 7.968 | 35 | −19.90823 | 0.003 | 0.0000 |
| VASP | r2scan+rvv10 (spin) | 500 | Li6Sb2 | 19.622 | 8 | −80.78822 |  | 0.0083 |
| VASP | r2scan+rvv10 | 600 | Li6Sb2 | 19.626 | 8 | −80.82006 | −0.002 | 0.0026 |
| VASP | r2scan+rvv10 | 600 | Li6Sb2 | 19.626 | 24 | −80.86801 | −0.195 | 0.0036 |
| VASP | r2scan+rvv10 (spin) | 500 | Li26Tl6 | 18.381 | 3 | −428.03733 |  | 0.1076 |
| VASP | r2scan+rvv10 | 600 | Li26Tl6 | 18.016 | 3 | −428.42109 | 0.024 | 0.0071 |
| VASP | r2scan+rvv10 | 600 | Li26Tl6 | 18.016 | 10 | −428.09430 | −0.121 | 0.0305 |
| VASP | r2scan+rvv10 (spin) | 500 | Rb1 | 95.681 | 12 | −15.84142 |  | 0.0000 |
| VASP | r2scan+rvv10 | 600 | Rb1 | 92.631 | 27 | −15.85300 | 0.000 | 0.0000 |
| VASP | r2scan+rvv10 | 600 | Rb1 | 92.631 | 126 | −15.86343 | −0.000 | 0.0000 |
| VASP | r2scan+rvv10 (spin) | 500 | Ag2Li2 | 15.945 | 12 | −46.17970 |  | 0.0000 |
| VASP | r2scan+rvv10 | 600 | Ag2Li2 | 15.832 | 21 | −46.16756 | −0.049 | 0.0000 |
| VASP | r2scan+rvv10 (spin) | 500 | Ag2Li2 | 15.832 | 48 | −46.18373 |  | 0.0000 |
| VASP | r2scan+rvv10 | 500 | Ag2Li2 | 15.832 | 48 | −46.18373 |  | 0.0000 |
| VASP | r2scan+rvv10 | 600 | Ag2Li2 | 15.832 | 180 | −46.22220 | −0.619 | 0.0000 |
| VASP | r2scan+rvv10 (spin) | 500 | Li3Tl1 | 18.099 | 8 | −65.79491 |  | 0.0000 |
| VASP | r2scan+rvv10 (spin) | 600 | Li3Tl1 | 18.145 | 10 | −65.77781 | 0.000 | 0.0000 |
| VASP | r2scan+rvv10 (spin) | 600 | Li3Tl1 | 18.147 | 10 | −65.77781 | −0.007 | 0.0000 |
| VASP | r2scan+rvv10 | 600 | Li3Tl1 | 18.145 | 72 | −65.81104 | −0.149 | 0.0000 |
| VASP | r2scan+rvv10 (spin) | 500 | Li4Rb2Sb2 | 29.966 | 10 | −104.06892 |  | 0.0336 |
| VASP | r2scan+rvv10 | 600 | Li4Rb2Sb2 | 29.181 | 9 | −104.09309 | −0.007 | 0.0176 |
| VASP | r2scan+rvv10 | 600 | Li4Rb2Sb2 | 29.181 | 24 | −104.11009 | −0.033 | 0.0096 |
